# A comparison of methods: Ca3Sc2P4O16

The nominal charges in Ca3Sc2P4O16 are Ca +2, Sc +3, P +5 and O -2.

VASP's OUTCAR for polymorph F2, relaxed in r2SCAN+D3(BJ)
  FREE ENERGIE OF THE ION-ELECTRON SYSTEM (eV)
  ---------------------------------------------------
  free  energy   TOTEN  =      -552.90717019 eV
  energy  without entropy=     -552.90717019  energy(sigma->0) =     -552.90717019
 Edisp (eV)   -4.47643
  in kB      -3.45569    -3.45426    -3.35972    -0.05320    -0.05725    -0.04645
  external pressure =       -3.42 kB  Pullay stress =        0.00 kB
 VOLUME and BASIS-vectors are now :
 -----------------------------------------------------------------------------
  energy-cutoff  :      600.00
  volume of cell :      634.17
      direct lattice vectors                 reciprocal lattice vectors
     4.958945511  0.000629331  0.000069279     0.201654760  0.007899191  0.000926373
    -0.339238155  8.660311289 -0.000498128    -0.000014784  0.115469245  0.009284652
    -0.021324995 -1.187369935 14.766778390    -0.000000947  0.000003858  0.067719887
  length of vectors
     4.958945552  8.666953005 14.814453960     0.201811539  0.115841925  0.067719887

VASP's OUTCAR for polymorph F2, relaxed in r2SCAN+D4
  FREE ENERGIE OF THE ION-ELECTRON SYSTEM (eV)
  ---------------------------------------------------
  free  energy   TOTEN  =      -552.19226093 eV
  energy  without entropy=     -552.19226093  energy(sigma->0) =     -552.19226093
  Edisp (eV):   -3.75036
  in kB      -3.59289    -3.67276    -3.52147    -0.02032    -0.07046    -0.06125
  external pressure =       -3.60 kB  Pullay stress =        0.00 kB
 VOLUME and BASIS-vectors are now :
 -----------------------------------------------------------------------------
  energy-cutoff  :      600.00
  volume of cell :      635.90
      direct lattice vectors                 reciprocal lattice vectors
     4.964780012  0.002680590  0.001225358     0.201414360  0.007809735  0.000877725
    -0.336054764  8.666849870  0.000521794    -0.000064582  0.115379115  0.009262903
    -0.018396755 -1.186419319 14.777960804    -0.000016699 -0.000004721  0.067667935
  length of vectors
     4.964780887  8.673362655 14.825520388     0.201567624  0.115750359  0.067667937

VASP's OUTCAR for polymorph F2, relaxed in r2SCAN+rVV10
  FREE ENERGIE OF THE ION-ELECTRON SYSTEM (eV)
  ---------------------------------------------------
  free  energy   TOTEN  =      -538.54340850 eV
  energy  without entropy=     -538.54340850  energy(sigma->0) =     -538.54340850
  in kB      -2.12797    -2.30380    -2.27609    -0.09082    -0.04716     0.03879
  external pressure =       -2.24 kB  Pullay stress =        0.00 kB
 VOLUME and BASIS-vectors are now :
 -----------------------------------------------------------------------------
  energy-cutoff  :      600.00
  volume of cell :      633.59
      direct lattice vectors                 reciprocal lattice vectors
     4.955842926  0.005185791 -0.006864782     0.201790977 -0.007716783  0.000636178
     0.331083774  8.658859683  0.013872217    -0.000133456  0.115508310 -0.009087567
    -0.002127000  1.161811869 14.767341668     0.000093930 -0.000112094  0.067725827
  length of vectors
     4.955850394  8.665198204 14.812973748     0.201939476  0.115865316  0.067725985

VASP's OUTCAR for polymorph F1, relaxed in r2SCAN+D3(BJ)
  FREE ENERGIE OF THE ION-ELECTRON SYSTEM (eV)
  ---------------------------------------------------
  free  energy   TOTEN  =      -552.96621357 eV
  energy  without entropy=     -552.96621357  energy(sigma->0) =     -552.96621357
 Edisp (eV)   -4.49305
  in kB      -3.95091    -4.05037    -4.01013    -0.00882     0.01182     0.06068
  external pressure =       -4.00 kB  Pullay stress =        0.00 kB
 VOLUME and BASIS-vectors are now :
 -----------------------------------------------------------------------------
  energy-cutoff  :      600.00
  volume of cell :      631.73
      direct lattice vectors                 reciprocal lattice vectors
     4.922756125  0.000560312  0.003309731     0.203139892 -0.011070237 -0.000586983
     0.467570667  8.580004756 -0.000734756    -0.000007562  0.116549737 -0.008483981
     0.102549911  1.088744813 14.956675818    -0.000044953  0.000008175  0.066859489
  length of vectors
     4.922757270  8.592735565 14.996600724     0.203442155  0.116858116  0.066859505

VASP's OUTCAR for polymorph F1, relaxed in r2SCAN+D4
  FREE ENERGIE OF THE ION-ELECTRON SYSTEM (eV)
  ---------------------------------------------------
  free  energy   TOTEN  =      -552.24879324 eV
  energy  without entropy=     -552.24879324  energy(sigma->0) =     -552.24879324
  Edisp (eV):   -3.76471
  in kB      -4.05577    -4.20149    -4.12160    -0.02413     0.01534     0.10217
  external pressure =       -4.13 kB  Pullay stress =        0.00 kB
 VOLUME and BASIS-vectors are now :
 -----------------------------------------------------------------------------
  energy-cutoff  :      600.00
  volume of cell :      633.43
      direct lattice vectors                 reciprocal lattice vectors
     4.928326119 -0.000636003  0.005166299     0.202907926 -0.011012236 -0.000665085
     0.466012189  8.586730395 -0.002305026     0.000023891  0.116455197 -0.008453847
     0.108030752  1.086549122 14.967963341    -0.000070031  0.000021735  0.066808284
  length of vectors
     4.928328868  8.599366927 15.007737545     0.203207623  0.116761642  0.066808324

VASP's OUTCAR for polymorph F1, relaxed in r2SCAN+rVV10
  FREE ENERGIE OF THE ION-ELECTRON SYSTEM (eV)
  ---------------------------------------------------
  free  energy   TOTEN  =      -538.60701589 eV
  energy  without entropy=     -538.60701589  energy(sigma->0) =     -538.60701589
  in kB      -3.20413    -3.10186    -3.20934     0.11569     0.02403    -0.00133
  external pressure =       -3.17 kB  Pullay stress =        0.00 kB
 VOLUME and BASIS-vectors are now :
 -----------------------------------------------------------------------------
  energy-cutoff  :      600.00
  volume of cell :      631.02
      direct lattice vectors                 reciprocal lattice vectors
     4.919620278  0.007008486 -0.009935749     0.203281277 -0.010756724 -0.000875107
     0.454097793  8.580679213  0.010952624    -0.000182898  0.116561217 -0.008340901
     0.120981089  1.070019459 14.950500942     0.000135230 -0.000092541  0.066892920
  length of vectors
     4.919635303  8.592693438 14.989231350     0.203567558  0.116859408  0.066893120

VASP's OUTCAR for polymorph F3, relaxed in r2SCAN+D3(BJ)
  FREE ENERGIE OF THE ION-ELECTRON SYSTEM (eV)
  ---------------------------------------------------
  free  energy   TOTEN  =      -276.36372827 eV
  energy  without entropy=     -276.36372827  energy(sigma->0) =     -276.36372827
 Edisp (eV)   -2.25576
  in kB      -3.18861    -3.19678    -3.17730    -0.01368     0.00183    -0.00115
  external pressure =       -3.19 kB  Pullay stress =        0.00 kB
 VOLUME and BASIS-vectors are now :
 -----------------------------------------------------------------------------
  energy-cutoff  :      600.00
  volume of cell :      314.51
      direct lattice vectors                 reciprocal lattice vectors
     4.872444002 -0.000546022  0.001355299     0.205227701  0.044858031  0.047230912
    -1.845454976  8.443180223 -0.000126102    -0.000004691  0.118438723  0.064581395
    -0.848237638 -4.168610677  7.644940867    -0.000036383 -0.000005999  0.130798151
  length of vectors
     4.872444221  8.642510998  8.748825231     0.215317002  0.134901771  0.130798156

VASP's OUTCAR for polymorph F3, relaxed in r2SCAN+D4
  FREE ENERGIE OF THE ION-ELECTRON SYSTEM (eV)
  ---------------------------------------------------
  free  energy   TOTEN  =      -276.00365818 eV
  energy  without entropy=     -276.00365818  energy(sigma->0) =     -276.00365818
  Edisp (eV):   -1.89087
  in kB      -3.04701    -3.05149    -3.10526    -0.02125    -0.00739     0.01254
  external pressure =       -3.07 kB  Pullay stress =        0.00 kB
 VOLUME and BASIS-vectors are now :
 -----------------------------------------------------------------------------
  energy-cutoff  :      600.00
  volume of cell :      315.21
      direct lattice vectors                 reciprocal lattice vectors
     4.876072707 -0.000626322  0.003422155     0.205055762  0.044816364  0.047123991
    -1.846967777  8.451879257 -0.001084618    -0.000030109  0.118318587  0.064555235
    -0.845559262 -4.173036632  7.648060358    -0.000091757 -0.000003274  0.130740175
  length of vectors
     4.876073948  8.651332506  8.753401193     0.215120995  0.134783780  0.130740208

VASP's OUTCAR for polymorph F3, relaxed in r2SCAN+rVV10
  FREE ENERGIE OF THE ION-ELECTRON SYSTEM (eV)
  ---------------------------------------------------
  free  energy   TOTEN  =      -269.18900987 eV
  energy  without entropy=     -269.18900987  energy(sigma->0) =     -269.18900987
  in kB      -3.44123    -3.43759    -3.40938    -0.01042     0.03501     0.03481
  external pressure =       -3.43 kB  Pullay stress =        0.00 kB
 VOLUME and BASIS-vectors are now :
 -----------------------------------------------------------------------------
  energy-cutoff  :      600.00
  volume of cell :      314.69
      direct lattice vectors                 reciprocal lattice vectors
     4.873502910  0.011913505 -0.005463566     0.205133465  0.045242149  0.047135758
    -1.865531649  8.438835529  0.018922235    -0.000216555  0.118306579  0.064804475
    -0.832221877 -4.186564929  7.640181589     0.000147229 -0.000260654  0.130760149
  length of vectors
     4.873520534  8.642598653  8.751702341     0.215286716  0.134892971  0.130760492

VASP's OUTCAR for polymorph S9, relaxed in r2SCAN+D3(BJ)
  FREE ENERGIE OF THE ION-ELECTRON SYSTEM (eV)
  ---------------------------------------------------
  free  energy   TOTEN  =      -552.67745330 eV
  energy  without entropy=     -552.67745330  energy(sigma->0) =     -552.67745330
 Edisp (eV)   -4.43222
  in kB      -3.20060    -3.24092    -2.95803    -0.03741     0.02783     0.01225
  external pressure =       -3.13 kB  Pullay stress =        0.00 kB
 VOLUME and BASIS-vectors are now :
 -----------------------------------------------------------------------------
  energy-cutoff  :      600.00
  volume of cell :      639.30
      direct lattice vectors                 reciprocal lattice vectors
     6.426990926 -0.001971848  0.001092337     0.155586595 -0.030091704 -0.011871828
     1.243081330  6.427173182  0.000184889     0.000048427  0.155580148 -0.004084952
     1.259391080  0.405950258 15.476019188    -0.000010982  0.000000265  0.064616987
  length of vectors
     6.426991322  6.546281872 15.532483105     0.158913937  0.155633774  0.064616987

VASP's OUTCAR for polymorph S9, relaxed in r2SCAN+D4
  FREE ENERGIE OF THE ION-ELECTRON SYSTEM (eV)
  ---------------------------------------------------
  free  energy   TOTEN  =      -551.97532344 eV
  energy  without entropy=     -551.97532344  energy(sigma->0) =     -551.97532344
  Edisp (eV):   -3.71938
  in kB      -3.21559    -3.17134    -2.87809    -0.09474     0.01304    -0.00507
  external pressure =       -3.09 kB  Pullay stress =        0.00 kB
 VOLUME and BASIS-vectors are now :
 -----------------------------------------------------------------------------
  energy-cutoff  :      600.00
  volume of cell :      640.90
      direct lattice vectors                 reciprocal lattice vectors
     6.432791894 -0.004032114  0.004593624     0.155443211 -0.030025843 -0.011949764
     1.242144007  6.430643881 -0.000221601     0.000100355  0.155485899 -0.004054753
     1.268830582  0.403179639 15.491962747    -0.000046090  0.000011127  0.064553085
  length of vectors
     6.432794798  6.549511623 15.549064107     0.158766935  0.155538792  0.064553103

VASP's OUTCAR for polymorph S9, relaxed in r2SCAN+rVV10
  FREE ENERGIE OF THE ION-ELECTRON SYSTEM (eV)
  ---------------------------------------------------
  free  energy   TOTEN  =      -538.34703390 eV
  energy  without entropy=     -538.34703390  energy(sigma->0) =     -538.34703390
  in kB      -3.13410    -3.28210    -2.88998    -0.04616    -0.06880    -0.00099
  external pressure =       -3.10 kB  Pullay stress =        0.00 kB
 VOLUME and BASIS-vectors are now :
 -----------------------------------------------------------------------------
  energy-cutoff  :      600.00
  volume of cell :      639.62
      direct lattice vectors                 reciprocal lattice vectors
     6.426223171  0.005727459 -0.006766338     0.155626473 -0.029989279 -0.012018057
     1.239179324  6.429941935  0.001646367    -0.000142862  0.155550959 -0.004012362
     1.272679202  0.400494788 15.481039726     0.000068035 -0.000029650  0.064590319
  length of vectors
     6.426229286  6.548260944 15.538426543     0.158944611  0.155602765  0.064590361

VASP's OUTCAR for polymorph S16, relaxed in r2SCAN+D3(BJ)
  FREE ENERGIE OF THE ION-ELECTRON SYSTEM (eV)
  ---------------------------------------------------
  free  energy   TOTEN  =      -552.46528637 eV
  energy  without entropy=     -552.46528637  energy(sigma->0) =     -552.46528637
 Edisp (eV)   -4.44337
  in kB      -3.40022    -3.51571    -3.40890     0.06179    -0.04276     0.07999
  external pressure =       -3.44 kB  Pullay stress =        0.00 kB
 VOLUME and BASIS-vectors are now :
 -----------------------------------------------------------------------------
  energy-cutoff  :      600.00
  volume of cell :      638.70
      direct lattice vectors                 reciprocal lattice vectors
     8.690773378  0.002810361  0.003475090     0.115026070  0.045979563  0.059070232
    -3.373035224  8.440751048 -0.001947832    -0.000059059  0.118461245  0.051897746
    -2.945240205 -3.815013448  8.704757662    -0.000045934  0.000008152  0.114867737
  length of vectors
     8.690774527  9.089755149  9.949953438     0.137238513  0.129330763  0.114867746

VASP's OUTCAR for polymorph S16, relaxed in r2SCAN+D4
  FREE ENERGIE OF THE ION-ELECTRON SYSTEM (eV)
  ---------------------------------------------------
  free  energy   TOTEN  =      -551.76501124 eV
  energy  without entropy=     -551.76501124  energy(sigma->0) =     -551.76501124
  Edisp (eV):   -3.73222
  in kB      -3.75700    -3.59879    -3.74813     0.00759     0.09132     0.05389
  external pressure =       -3.70 kB  Pullay stress =        0.00 kB
 VOLUME and BASIS-vectors are now :
 -----------------------------------------------------------------------------
  energy-cutoff  :      600.00
  volume of cell :      640.43
      direct lattice vectors                 reciprocal lattice vectors
     8.701649443  0.004780063  0.005939086     0.114855237  0.045934353  0.059002552
    -3.375347069  8.445804240 -0.004682206    -0.000100447  0.118390606  0.051883292
    -2.947323739 -3.820143802  8.711341800    -0.000078358  0.000032317  0.114780539
  length of vectors
     8.701652783  9.095306428  9.958297638     0.137051054  0.129260287  0.114780570

VASP's OUTCAR for polymorph S16, relaxed in r2SCAN+rVV10
  FREE ENERGIE OF THE ION-ELECTRON SYSTEM (eV)
  ---------------------------------------------------
  free  energy   TOTEN  =      -538.09817664 eV
  energy  without entropy=     -538.09817664  energy(sigma->0) =     -538.09817664
  in kB      -3.08630    -2.64287    -2.70703    -0.04389    -0.00927    -0.07791
  external pressure =       -2.81 kB  Pullay stress =        0.00 kB
 VOLUME and BASIS-vectors are now :
 -----------------------------------------------------------------------------
  energy-cutoff  :      600.00
  volume of cell :      638.16
      direct lattice vectors                 reciprocal lattice vectors
     8.688035566 -0.001182653 -0.012545326     0.115192177  0.046042257  0.058928776
    -3.373555973  8.437316654  0.002276628     0.000091006  0.118543491  0.051849479
    -2.934506682 -3.808112616  8.711640474     0.000165860  0.000035325  0.114860254
  length of vectors
     8.688044704  9.086759456  9.950162355     0.137338006  0.129386769  0.114860379

VASP's OUTCAR for polymorph S20, relaxed in r2SCAN+D3(BJ)
  FREE ENERGIE OF THE ION-ELECTRON SYSTEM (eV)
  ---------------------------------------------------
  free  energy   TOTEN  =      -552.45943625 eV
  energy  without entropy=     -552.45943625  energy(sigma->0) =     -552.45943625
 Edisp (eV)   -4.37381
  in kB      -3.18257    -3.22887    -3.14570    -0.01812     0.00488    -0.01861
  external pressure =       -3.19 kB  Pullay stress =        0.00 kB
 VOLUME and BASIS-vectors are now :
 -----------------------------------------------------------------------------
  energy-cutoff  :      600.00
  volume of cell :      648.34
      direct lattice vectors                 reciprocal lattice vectors
     5.064646048  0.001140233 -0.001867789     0.197448254  0.008899645  0.008388149
    -0.382876841  8.494652597 -0.000122345    -0.000025938  0.117719971  0.001530623
    -0.631376992 -0.196082742 15.069992975     0.000024472  0.000002059  0.066358084
  length of vectors
     5.064646521  8.503276865 15.084487847     0.197826636  0.117729924  0.066358088

VASP's OUTCAR for polymorph S20, relaxed in r2SCAN+D4
  FREE ENERGIE OF THE ION-ELECTRON SYSTEM (eV)
  ---------------------------------------------------
  free  energy   TOTEN  =      -551.77169801 eV
  energy  without entropy=     -551.77169801  energy(sigma->0) =     -551.77169801
  Edisp (eV):   -3.67639
  in kB      -3.17371    -3.25677    -3.14254    -0.01774     0.00610    -0.02596
  external pressure =       -3.19 kB  Pullay stress =        0.00 kB
 VOLUME and BASIS-vectors are now :
 -----------------------------------------------------------------------------
  energy-cutoff  :      600.00
  volume of cell :      649.88
      direct lattice vectors                 reciprocal lattice vectors
     5.069185223  0.002266617 -0.003080385     0.197271528  0.008847658  0.008430202
    -0.381331287  8.502150840  0.000199388    -0.000051662  0.117614944  0.001526535
    -0.635590401 -0.195989246 15.078872365     0.000040300  0.000000252  0.066319658
  length of vectors
     5.069186665  8.510698120 15.093534336     0.197649703  0.117624861  0.066319671

VASP's OUTCAR for polymorph S20, relaxed in r2SCAN+rVV10
  FREE ENERGIE OF THE ION-ELECTRON SYSTEM (eV)
  ---------------------------------------------------
  free  energy   TOTEN  =      -538.07319648 eV
  energy  without entropy=     -538.07319648  energy(sigma->0) =     -538.07319648
  in kB      -3.10146    -3.04141    -3.00866    -0.01285    -0.04768    -0.09903
  external pressure =       -3.05 kB  Pullay stress =        0.00 kB
 VOLUME and BASIS-vectors are now :
 -----------------------------------------------------------------------------
  energy-cutoff  :      600.00
  volume of cell :      648.03
      direct lattice vectors                 reciprocal lattice vectors
     5.062306224 -0.004742146  0.005088564     0.197538070  0.008757525  0.008514961
    -0.376653801  8.496485027 -0.000553361     0.000108724  0.117700648  0.001524947
    -0.640814238 -0.194610106 15.066364340    -0.000066713  0.000001365  0.066370193
  length of vectors
     5.062311003  8.504829581 15.081241673     0.197915355  0.117710577  0.066370227

VASP's OUTCAR for polymorph S25, relaxed in r2SCAN+D3(BJ)
  FREE ENERGIE OF THE ION-ELECTRON SYSTEM (eV)
  ---------------------------------------------------
  free  energy   TOTEN  =      -552.38050964 eV
  energy  without entropy=     -552.38050964  energy(sigma->0) =     -552.38050964
 Edisp (eV)   -4.35948
  in kB      -3.28661    -3.29193    -3.18748    -0.01643    -0.02129     0.07369
  external pressure =       -3.26 kB  Pullay stress =        0.00 kB
 VOLUME and BASIS-vectors are now :
 -----------------------------------------------------------------------------
  energy-cutoff  :      600.00
  volume of cell :      650.55
      direct lattice vectors                 reciprocal lattice vectors
     5.077996123  0.001701787  0.001879386     0.196929912 -0.000094770 -0.004877488
     0.004116511  8.543175503  0.000210897    -0.000034350  0.117052836 -0.013179071
     0.372225076  1.688507196 14.995880229    -0.000024680 -0.000001634  0.066685778
  length of vectors
     5.077996756  8.543176497 15.095232092     0.196990327  0.117792425  0.066685783

VASP's OUTCAR for polymorph S25, relaxed in r2SCAN+D4
  FREE ENERGIE OF THE ION-ELECTRON SYSTEM (eV)
  ---------------------------------------------------
  free  energy   TOTEN  =      -551.69549336 eV
  energy  without entropy=     -551.69549336  energy(sigma->0) =     -551.69549336
  Edisp (eV):   -3.66432
  in kB      -3.41417    -3.38552    -3.36649     0.00196    -0.00895     0.04179
  external pressure =       -3.39 kB  Pullay stress =        0.00 kB
 VOLUME and BASIS-vectors are now :
 -----------------------------------------------------------------------------
  energy-cutoff  :      600.00
  volume of cell :      652.20
      direct lattice vectors                 reciprocal lattice vectors
     5.082299765  0.002462371  0.001858898     0.196763161 -0.000125733 -0.004871938
     0.005397371  8.549314711 -0.002654182    -0.000051868  0.116964397 -0.013127062
     0.372727692  1.684744118 15.009889342    -0.000024377  0.000020698  0.066621025
  length of vectors
     5.082300701  8.549316827 15.108741402     0.196823507  0.117698736  0.066621033

VASP's OUTCAR for polymorph S25, relaxed in r2SCAN+rVV10
  FREE ENERGIE OF THE ION-ELECTRON SYSTEM (eV)
  ---------------------------------------------------
  free  energy   TOTEN  =      -537.99026332 eV
  energy  without entropy=     -537.99026332  energy(sigma->0) =     -537.99026332
  in kB      -2.43606    -2.57569    -2.54438     0.06085    -0.05145     0.17099
  external pressure =       -2.52 kB  Pullay stress =        0.00 kB
 VOLUME and BASIS-vectors are now :
 -----------------------------------------------------------------------------
  energy-cutoff  :      600.00
  volume of cell :      649.99
      direct lattice vectors                 reciprocal lattice vectors
     5.075388004 -0.002232715 -0.001668467     0.197027622 -0.000109958 -0.004869282
     0.005013350  8.540099065  0.010004081     0.000047231  0.117109907 -0.013038829
     0.371582108  1.669677200 14.997764427     0.000021887 -0.000078129  0.066684760
  length of vectors
     5.075388769  8.540106396 15.094993641     0.197087813  0.117833542  0.066684809

VASP's OUTCAR for polymorph S23, relaxed in r2SCAN+D3(BJ)
  FREE ENERGIE OF THE ION-ELECTRON SYSTEM (eV)
  ---------------------------------------------------
  free  energy   TOTEN  =      -552.40930785 eV
  energy  without entropy=     -552.40930785  energy(sigma->0) =     -552.40930785
 Edisp (eV)   -4.45019
  in kB      -2.93459    -2.77027    -2.84329     0.03176    -0.03568     0.10455
  external pressure =       -2.85 kB  Pullay stress =        0.00 kB
 VOLUME and BASIS-vectors are now :
 -----------------------------------------------------------------------------
  energy-cutoff  :      600.00
  volume of cell :      637.76
      direct lattice vectors                 reciprocal lattice vectors
     8.722456054 -0.003236226  0.003730593     0.114638170  0.045564183  0.059253973
    -3.328936584  8.379900132 -0.003377067     0.000022129  0.119362833  0.051805074
    -3.005299105 -3.786723026  8.726181701    -0.000049001  0.000026714  0.114592376
  length of vectors
     8.722457452  9.016903926  9.975837863     0.136854076  0.130120144  0.114592390

VASP's OUTCAR for polymorph S23, relaxed in r2SCAN+D4
  FREE ENERGIE OF THE ION-ELECTRON SYSTEM (eV)
  ---------------------------------------------------
  free  energy   TOTEN  =      -551.70845903 eV
  energy  without entropy=     -551.70845903  energy(sigma->0) =     -551.70845903
  Edisp (eV):   -3.73771
  in kB      -2.96957    -2.80927    -2.88376     0.02264    -0.04276     0.08002
  external pressure =       -2.89 kB  Pullay stress =        0.00 kB
 VOLUME and BASIS-vectors are now :
 -----------------------------------------------------------------------------
  energy-cutoff  :      600.00
  volume of cell :      639.47
      direct lattice vectors                 reciprocal lattice vectors
     8.734158423 -0.001035344  0.005556554     0.114460732  0.045491561  0.059196733
    -3.331284289  8.386150059 -0.003341694    -0.000018798  0.119257391  0.051768984
    -3.008465785 -3.789923545  8.729548238    -0.000072864  0.000016696  0.114535602
  length of vectors
     8.734160251  9.023579057  9.980951823     0.136656484  0.130009051  0.114535627

VASP's OUTCAR for polymorph S23, relaxed in r2SCAN+rVV10
  FREE ENERGIE OF THE ION-ELECTRON SYSTEM (eV)
  ---------------------------------------------------
  free  energy   TOTEN  =      -538.04249927 eV
  energy  without entropy=     -538.04249927  energy(sigma->0) =     -538.04249927
  in kB      -3.84676    -3.49738    -3.96086    -0.07313     0.03310    -0.23259
  external pressure =       -3.77 kB  Pullay stress =        0.00 kB
 VOLUME and BASIS-vectors are now :
 -----------------------------------------------------------------------------
  energy-cutoff  :      600.00
  volume of cell :      637.83
      direct lattice vectors                 reciprocal lattice vectors
     8.721282742 -0.002628258 -0.012145025     0.114758066  0.045466386  0.059122567
    -3.322853882  8.379392430  0.005811622     0.000108074  0.119347339  0.051779593
    -2.999019013 -3.786006429  8.732666275     0.000159529 -0.000016193  0.114560329
  length of vectors
     8.721291594  9.014189325  9.979349678     0.136865204  0.130095831  0.114560441

VASP's OUTCAR for polymorph S19, relaxed in r2SCAN+D3(BJ)
  FREE ENERGIE OF THE ION-ELECTRON SYSTEM (eV)
  ---------------------------------------------------
  free  energy   TOTEN  =      -552.47843313 eV
  energy  without entropy=     -552.47843313  energy(sigma->0) =     -552.47843313
 Edisp (eV)   -4.47483
  in kB      -3.16522    -3.08330    -3.15851    -0.01832     0.06840    -0.02817
  external pressure =       -3.14 kB  Pullay stress =        0.00 kB
 VOLUME and BASIS-vectors are now :
 -----------------------------------------------------------------------------
  energy-cutoff  :      600.00
  volume of cell :      633.98
      direct lattice vectors                 reciprocal lattice vectors
     5.075171935 -0.001972059  0.001047735     0.197039911  0.008353138  0.004815317
    -0.352388181  8.311799802  0.001023187     0.000045136  0.120311838  0.007815932
    -0.325897079 -0.976218561 15.028963173    -0.000013740 -0.000008773  0.066537322
  length of vectors
     5.075172427  8.319266460 15.064160967     0.197275667  0.120565456  0.066537324

VASP's OUTCAR for polymorph S19, relaxed in r2SCAN+D4
  FREE ENERGIE OF THE ION-ELECTRON SYSTEM (eV)
  ---------------------------------------------------
  free  energy   TOTEN  =      -551.76359048 eV
  energy  without entropy=     -551.76359048  energy(sigma->0) =     -551.76359048
  Edisp (eV):   -3.75101
  in kB      -3.15830    -3.07457    -3.10678     0.01892     0.05837    -0.05314
  external pressure =       -3.11 kB  Pullay stress =        0.00 kB
 VOLUME and BASIS-vectors are now :
 -----------------------------------------------------------------------------
  energy-cutoff  :      600.00
  volume of cell :      635.43
      direct lattice vectors                 reciprocal lattice vectors
     5.079811138 -0.001377605 -0.000243142     0.196860203  0.008325315  0.004860978
    -0.351734068  8.316235350  0.001472640     0.000032984  0.120246730  0.007804136
    -0.330136766 -0.976131518 15.041704590     0.000003179 -0.000011638  0.066481141
  length of vectors
     5.079811331  8.323670429 15.076959242     0.197096117  0.120499717  0.066481142

VASP's OUTCAR for polymorph S19, relaxed in r2SCAN+rVV10
  FREE ENERGIE OF THE ION-ELECTRON SYSTEM (eV)
  ---------------------------------------------------
  free  energy   TOTEN  =      -538.13042987 eV
  energy  without entropy=     -538.13042987  energy(sigma->0) =     -538.13042987
  in kB      -4.49647    -4.58288    -4.41312    -0.02217    -0.01445     0.05882
  external pressure =       -4.50 kB  Pullay stress =        0.00 kB
 VOLUME and BASIS-vectors are now :
 -----------------------------------------------------------------------------
  energy-cutoff  :      600.00
  volume of cell :      634.34
      direct lattice vectors                 reciprocal lattice vectors
     5.076012871 -0.002451109  0.002020793     0.197007006  0.008184915  0.004929706
    -0.345202594  8.310947919 -0.003462690     0.000055007  0.120328744  0.007779611
    -0.335891552 -0.972048052 15.037230582    -0.000026462  0.000026609  0.066502736
  length of vectors
     5.076013865  8.318114698 15.072358943     0.197238575  0.120579982  0.066502747

VASP's OUTCAR for ScPO4, relaxed in r2SCAN+D3(BJ)
  FREE ENERGIE OF THE ION-ELECTRON SYSTEM (eV)
  ---------------------------------------------------
  free  energy   TOTEN  =      -133.06810274 eV
  energy  without entropy=     -133.06810274  energy(sigma->0) =     -133.06810274
 Edisp (eV)   -1.21557
  in kB      -5.62666    -5.62666    -5.71888     0.00000     0.00000    -0.00000
  external pressure =       -5.66 kB  Pullay stress =        0.00 kB
 VOLUME and BASIS-vectors are now :
 -----------------------------------------------------------------------------
  energy-cutoff  :      600.00
  volume of cell :      124.46
      direct lattice vectors                 reciprocal lattice vectors
    -3.281317088  3.281317088  2.889908213    -0.000000000  0.152377837  0.173015876
     3.281317088 -3.281317088  2.889908213     0.152377837  0.000000000  0.173015876
     3.281317088  3.281317088 -2.889908213     0.152377837  0.152377837  0.000000000
  length of vectors
     5.466777217  5.466777217  5.466777217     0.230550425  0.230550425  0.215494804

VASP's OUTCAR for ScPO4, relaxed in r2SCAN+D4
  FREE ENERGIE OF THE ION-ELECTRON SYSTEM (eV)
  ---------------------------------------------------
  free  energy   TOTEN  =      -132.98967110 eV
  energy  without entropy=     -132.98967110  energy(sigma->0) =     -132.98967110
  Edisp (eV):   -1.13649
  in kB      -5.07932    -5.07932    -5.19921     0.00000     0.00000     0.00000
  external pressure =       -5.12 kB  Pullay stress =        0.00 kB
 VOLUME and BASIS-vectors are now :
 -----------------------------------------------------------------------------
  energy-cutoff  :      600.00
  volume of cell :      124.53
      direct lattice vectors                 reciprocal lattice vectors
    -3.282060549  3.282060549  2.890083435    -0.000000000  0.152343320  0.173005386
     3.282060549 -3.282060549  2.890083435     0.152343320  0.000000000  0.173005386
     3.282060549  3.282060549 -2.890083435     0.152343320  0.152343320  0.000000000
  length of vectors
     5.467762354  5.467762354  5.467762354     0.230519740  0.230519740  0.215445989

VASP's OUTCAR for ScPO4, relaxed in r2SCAN+rVV10
  FREE ENERGIE OF THE ION-ELECTRON SYSTEM (eV)
  ---------------------------------------------------
  free  energy   TOTEN  =      -129.72920597 eV
  energy  without entropy=     -129.72920597  energy(sigma->0) =     -129.72920597
  in kB      -5.67123    -5.67123    -5.04714     0.00000    -0.00000    -0.00000
  external pressure =       -5.46 kB  Pullay stress =        0.00 kB
 VOLUME and BASIS-vectors are now :
 -----------------------------------------------------------------------------
  energy-cutoff  :      600.00
  volume of cell :      124.58
      direct lattice vectors                 reciprocal lattice vectors
    -3.281554268  3.281554268  2.892275132     0.000000000  0.152366824  0.172874287
     3.281554268 -3.281554268  2.892275132     0.152366824 -0.000000000  0.172874287
     3.281554268  3.281554268 -2.892275132     0.152366824  0.152366824 -0.000000000
  length of vectors
     5.468313475  5.468313475  5.468313475     0.230436906  0.230436906  0.215479228

VASP's OUTCAR for Ca3P2O8, relaxed in r2SCAN+D3(BJ)
  FREE ENERGIE OF THE ION-ELECTRON SYSTEM (eV)
  ---------------------------------------------------
  free  energy   TOTEN  =     -1009.14639313 eV
  energy  without entropy=    -1009.14639313  energy(sigma->0) =    -1009.14639313
 Edisp (eV)   -8.77417
  in kB      -1.88020    -1.88020    -1.88935     0.00000    -0.00000     0.00000
  external pressure =       -1.88 kB  Pullay stress =        0.00 kB
 VOLUME and BASIS-vectors are now :
 -----------------------------------------------------------------------------
  energy-cutoff  :      600.00
  volume of cell :     1151.23
      direct lattice vectors                 reciprocal lattice vectors
     5.185148154  8.980940048  0.000000000     0.096429260  0.055673459  0.026966870
    -5.185148154  8.980940048  0.000000000    -0.096429260  0.055673459  0.026966870
     0.000000000 -5.987293365 12.360846421     0.000000000 -0.000000000  0.080900609
  length of vectors
    10.370296309 10.370296309 13.734562464     0.114565913  0.114565913  0.080900609

VASP's OUTCAR for Ca3P2O8, relaxed in r2SCAN+D4
  FREE ENERGIE OF THE ION-ELECTRON SYSTEM (eV)
  ---------------------------------------------------
  free  energy   TOTEN  =     -1006.86031407 eV
  energy  without entropy=    -1006.86031407  energy(sigma->0) =    -1006.86031407
  Edisp (eV):   -6.45904
  in kB      -1.96898    -1.96898    -2.06308     0.00000    -0.00000     0.00000
  external pressure =       -2.00 kB  Pullay stress =        0.00 kB
 VOLUME and BASIS-vectors are now :
 -----------------------------------------------------------------------------
  energy-cutoff  :      600.00
  volume of cell :     1155.50
      direct lattice vectors                 reciprocal lattice vectors
     5.191758436  8.992389392  0.000000000     0.096306484  0.055602574  0.026935744
    -5.191758436  8.992389392  0.000000000    -0.096306484  0.055602574  0.026935744
    -0.000000000 -5.994926262 12.375130027     0.000000000 -0.000000000  0.080807232
  length of vectors
    10.383516873 10.383516873 13.750744855     0.114420800  0.114420800  0.080807232

VASP's OUTCAR for Ca3P2O8, relaxed in r2SCAN+rVV10
  FREE ENERGIE OF THE ION-ELECTRON SYSTEM (eV)
  ---------------------------------------------------
  free  energy   TOTEN  =      -982.68327244 eV
  energy  without entropy=     -982.68327244  energy(sigma->0) =     -982.68327244
  in kB      -2.13388    -2.13388    -2.30993    -0.00000     0.00000     0.00000
  external pressure =       -2.19 kB  Pullay stress =        0.00 kB
 VOLUME and BASIS-vectors are now :
 -----------------------------------------------------------------------------
  energy-cutoff  :      600.00
  volume of cell :     1152.76
      direct lattice vectors                 reciprocal lattice vectors
    -5.188629154  8.986969316  0.000000000    -0.096364567  0.055636109  0.026967281
     5.188629154  8.986969316  0.000000000     0.096364567  0.055636109 -0.053934563
    -5.188629154 -2.995656439-12.360657614    -0.000000000  0.000000000 -0.080901844
  length of vectors
    10.377258308 10.377258308 13.736145261     0.114493408  0.123654532  0.080901844
